# A pull to the peak of the stress for S2: VBSO3

Its self-consistent runs, the preliminary ones and those for corrections included. Energies and band edges depend on the cutoff and k-points, and different programs and functionals share no zero. A gap that is reported also takes in k-points off these meshes
| Program | Functional | Cutoff (eV) | Cell | Å³/atom | k-points | Energy (eV) | Band edges on its mesh (eV) | Pressure (GPa) | Largest force (eV/Å) |
| --- | --- | --- | --- | --- | --- | --- | --- | --- | --- |
| Our DFT code | r2scan+rvv10 (spin) | 500 | V4B4O12S4 | 12.243 | 22 | −22750.67312 | 6.6690 7.1984 | 0.083 | 0.1396 |
| Our DFT code | r2scan+rvv10 (spin) | 500 | V4B4O12S4 | 12.221 | 38 | −22750.68069 | 6.6804 7.2227 | 0.002 | 0.0033 |
| Our DFT code | r2scan+rvv10 (spin) | 500 | V4B4O12S4 | 12.221 | 100 | −22750.68129 | 6.6780 7.2228 | 0.002 | 0.0045 |
| Our DFT code | r2scan+rvv10 (spin) | 500 | V4B4O12S4 | 12.221 | 74 | −22750.68127 | 6.6765 7.2228 | 0.002 | 0.0045 |
| Our DFT code | r2scan+rvv10 (spin) | 500 | V4B4O12S4 | 12.274 | 61 | −22750.66485 | 6.6527 7.2138 | −0.493 | 0.0010 |
| Our DFT code | r2scan+rvv10 (spin) | 500 | V4B4O12S4 | 12.397 | 61 | −22750.65179 | 6.5172 7.0771 | −1.350 | 0.0022 |
| Our DFT code | r2scan+rvv10 (spin) | 500 | V4B4O12S4 | 12.397 | 61 | −22750.65755 | 6.5090 7.0779 | −1.073 | 0.0014 |
| Our DFT code | r2scan+rvv10 (spin) | 500 | V4B4O12S4 | 12.274 | 61 | −22750.65560 | 6.6527 7.2187 | −0.384 | 0.0022 |
| Our DFT code | r2scan+rvv10 (spin) | 500 | V4B4O12S4 | 12.274 | 61 | −22750.65854 | 6.6520 7.2233 | −0.577 | 0.0013 |
| Our DFT code | r2scan+rvv10 (spin) | 500 | V4B4O12S4 | 12.274 | 61 | −22750.64812 | 6.6602 7.2338 | −0.472 | 0.0020 |
| Our DFT code | r2scan+rvv10 (spin) | 500 | V4B4O12S4 | 12.291 | 61 | −22750.66547 | 6.6330 7.1916 | −0.573 | 0.0023 |
| Our DFT code | r2scan+rvv10 (spin) | 500 | V4B4O12S4 | 12.493 | 61 | −22750.45511 | 6.4783 7.1124 | −1.846 | 0.0010 |
| Our DFT code | r2scan+rvv10 (spin) | 500 | V4B4O12S4 | 12.506 | 61 | −22750.45773 | 6.4696 7.1122 | −1.840 | 0.0022 |
| Our DFT code | r2scan+rvv10 (spin) | 500 | V4B4O12S4 | 12.515 | 61 | −22750.45812 | 6.4630 7.1124 | −1.843 | 0.0015 |
| Our DFT code | r2scan+rvv10 (spin) | 500 | V4B4O12S4 | 12.803 | 61 | −22750.04453 | 6.2495 7.0189 | −1.799 | 0.0086 |
| Our DFT code | r2scan+rvv10 (spin) | 500 | V4B4O12S4 | 12.893 | 61 | −22750.09766 | 6.1804 6.9927 | −1.707 | 0.0088 |
| Our DFT code | r2scan+rvv10 (spin) | 500 | V4B4O12S4 | 12.886 | 61 | −22750.09859 | 6.1886 6.9976 | −1.619 | 0.0068 |
| Our DFT code | r2scan+rvv10 (spin) | 500 | V4B4O12S4 | 12.892 | 61 | −22750.09864 | 6.1820 6.9914 | −1.645 | 0.0064 |
| Our DFT code | r2scan+rvv10 (spin) | 500 | V4B4O12S4 | 12.404 | 61 | −22750.58764 | 6.5479 7.1476 | −1.329 | 0.0020 |
| Our DFT code | r2scan+rvv10 (spin) | 500 | V4B4O12S4 | 12.398 | 61 | −22750.58795 | 6.5530 7.1503 | −1.309 | 0.0009 |
| Our DFT code | r2scan+rvv10 (spin) | 500 | V4B4O12S4 | 12.705 | 61 | −22750.26640 | 6.3290 7.0990 | −1.586 | 0.0033 |
| Our DFT code | r2scan+rvv10 (spin) | 500 | V4B4O12S4 | 12.722 | 61 | −22750.26862 | 6.3139 7.0920 | −1.608 | 0.0036 |
| Our DFT code | r2scan+rvv10 (spin) | 500 | V4B4O12S4 | 12.457 | 61 | −22750.52840 | 6.5073 7.1294 | −1.619 | 0.0081 |
| Our DFT code | r2scan+rvv10 (spin) | 500 | V4B4O12S4 | 12.453 | 61 | −22750.52850 | 6.5097 7.1298 | −1.609 | 0.0039 |
| Our DFT code | r2scan+rvv10 (spin) | 500 | V4B4O12S4 | 12.619 | 61 | −22750.35797 | 6.3939 7.1310 | −1.765 | 0.0085 |
